# Phonons of CuAs2O4 in DFT: TaVCu18As3PO24

Calculated with VASP (r²SCAN+rVV10) and phonopy.

## The displacements

| Run | Atom | Displacement (Å) | Energy above the undisplaced cell (meV) | Restoring force over displacement (eV/Å²) | Electronic steps |
| --- | --- | --- | --- | --- | --- |
| 1 | O 1 | 0.0168 0.0000 0.0109 | 4.34 | 19.882 | 24 |
| 2 | O 1 | 0.0000 0.0168 0.0109 | 2.37 | 10.779 | 24 |
| 3 | O 17 | 0.0168 0.0000 0.0109 | 3.99 | 17.312 | 24 |
| 4 | O 17 | 0.0000 0.0168 0.0109 | 1.91 | 6.683 | 24 |
| 5 | Cu 33 | 0.0168 0.0000 0.0109 | 3.36 | 14.130 | 24 |
| 6 | As 41 | 0.0168 0.0000 0.0109 | 4.52 | 19.279 | 24 |
| 7 | As 41 | 0.0000 0.0168 0.0109 | 4.88 | 23.134 | 24 |
| 8 | O 1 | −0.0168 0.0000 −0.0109 | 4.66 | 20.795 | 24 |
| 9 | O 1 | 0.0000 −0.0168 −0.0109 | 2.72 | 10.345 | 24 |
| 10 | O 17 | −0.0168 0.0000 −0.0109 | 3.52 | 15.995 | 21 |
| 11 | O 17 | 0.0000 −0.0168 −0.0109 | 1.63 | 6.749 | 24 |
| 12 | Cu 33 | −0.0168 0.0000 −0.0109 | 3.13 | 14.204 | 24 |
| 13 | As 41 | −0.0168 0.0000 −0.0109 | 4.29 | 20.889 | 24 |
| 14 | As 41 | 0.0000 −0.0168 −0.0109 | 5.42 | 24.180 | 24 |

## The run that the report quotes

```
DAV:  18    -0.562399177890E+03   -0.52926E-04   -0.11512E-04 16840   0.554E-02    0.202E-02
DAV:  19    -0.562399178449E+03   -0.55938E-06   -0.21876E-05 12080   0.214E-02    0.205E-02
DAV:  20    -0.562399164764E+03    0.13685E-04   -0.12039E-05 11248   0.292E-02    0.668E-03
DAV:  21    -0.562399162009E+03    0.27545E-05   -0.62067E-06  9368   0.158E-02    0.505E-03
DAV:  22    -0.562399159753E+03    0.22566E-05   -0.10818E-06  6328   0.585E-03    0.337E-03
DAV:  23    -0.562399156612E+03    0.31404E-05   -0.63121E-07  6352   0.394E-03    0.272E-03
DAV:  24    -0.562399156056E+03    0.55607E-06   -0.38923E-07  6040   0.428E-03
   1 F= -.56239916E+03 E0= -.56239916E+03  d E =-.122664E-38  mag=     8.0000
```

```
  FREE ENERGIE OF THE ION-ELECTRON SYSTEM (eV)
  ---------------------------------------------------
  free  energy   TOTEN  =      -562.39915606 eV

  energy  without entropy=     -562.39915606  energy(sigma->0) =     -562.39915606
 POSITION                                       TOTAL-FORCE (eV/Angst)
 -----------------------------------------------------------------------------------
     -0.82061      3.19488     11.05122         0.014174      0.012911      0.000421
     -0.82061      3.19488      5.52561         0.001097      0.014483      0.002892
      0.82061      5.35419     11.05122        -0.008675     -0.015932     -0.000758
      0.82061      5.35419      5.52561        -0.008718     -0.011008      0.002741
     -3.19488      7.72846      8.28841        -0.009901      0.007006      0.001673
     -3.19488      7.72846     13.81402        -0.019275      0.018329      0.000361
      3.19488      0.82061      2.76280         0.009988     -0.318721     -0.030725
      3.19488      0.82061      8.28841         0.011844     -0.004571      0.004067
     -1.07965      3.45393      8.28841         0.010738      0.003748      0.000678
      7.46942      3.45393      8.28841         0.008011      0.003074     -0.002621
     -5.09514      1.07965      5.52561         0.009967     -0.008572      0.014409
      3.45393      1.07965      5.52561         0.029984     -0.026061     -0.004792
      5.09514      7.46942     11.05122        -0.012225      0.015643     -0.004967
     -3.45393      7.46942     11.05122        -0.014414      0.018523      0.004205
     -7.46942      5.09514      8.28841        -0.017427      0.006138     -0.003471
      1.07965      5.09514      8.28841        -0.010076     -0.000643      0.001268
     -2.55930      1.71523      6.90701        -0.011783     -0.014924      0.000153
      5.98977      1.71523      6.90701        -0.008789     -0.010502      0.000417
      1.71523      2.55930      4.14421         0.023671     -0.036504     -0.030637
      1.71523      2.55930      9.66981        -0.012997      0.004669      0.016400
     -1.71523      5.98977      9.66981         0.010436     -0.006823      0.003658
      6.83384      5.98977      9.66981         0.005668     -0.007188     -0.002118
      2.55930      6.83384     12.43262         0.011974      0.006900     -0.004867
      2.55930      6.83384      6.90701         0.008558      0.018102      0.007536
     -2.55930      1.71523      9.66981        -0.009134     -0.014200     -0.000605
     -2.55930      1.71523      4.14421        -0.009838     -0.011060     -0.000389
     -6.83384      2.55930      6.90701        -0.083571     -0.041294     -0.097044
      1.71523      2.55930      6.90701        -0.002505      0.017290      0.015770
     -1.71523      5.98977      6.90701         0.010009     -0.006263     -0.003142
     -1.71523      5.98977     12.43262         0.006086     -0.007634      0.002016
     -5.98977      6.83384      9.66981         0.010550      0.011668      0.002679
      2.55930      6.83384      9.66981         0.010864      0.014348     -0.004068
      0.00000      4.27453      4.14421         0.015761     -0.007691     -0.020310
      0.00000      4.27453      9.66981        -0.001395      0.000613     -0.017876
     -4.27453      0.00000      6.90701         0.021519     -0.029256     -0.004503
      4.27453      0.00000      6.90701        -0.003148      0.002295      0.016901
     -0.00000      4.27453     12.43262        -0.001101      0.007529      0.023902
      0.00000      4.27453      6.90701         0.001616     -0.001795      0.014352
      4.27453      0.00000      4.14421         0.016508     -0.011884      0.011930
     -4.27453      0.00000      4.14421         0.001740     -0.003592     -0.024503
     -5.63711      2.55047      8.27756         0.025859      0.452153      0.207638
      2.91196      2.56727      8.28841        -0.015193      0.014769     -0.013839
      2.56727      5.63711     11.05122         0.007526      0.011309      0.008133
      2.56727      5.63711      5.52561         0.007679     -0.002285     -0.009087
     -2.56727      2.91196      5.52561        -0.002167     -0.005284     -0.000326
     -2.56727      2.91196     11.05122        -0.013244     -0.007757     -0.000728
     -2.91196      5.98180      8.28841         0.007464     -0.019659      0.000179
      5.63711      5.98180      8.28841         0.017560     -0.025358      0.000602
     -1.36258      1.70727      8.28841        -0.011106     -0.011900      0.001114
     -1.36258      1.70727      2.76280        -0.012554     -0.011904      0.001150
      1.36258      6.84180     13.81402         0.009297      0.007146     -0.000660
      1.36258      6.84180      8.28841         0.011506      0.006974     -0.000564
     -6.84180      1.36258      5.52561        -0.037303     -0.007906     -0.050336
      1.70727      1.36258      5.52561        -0.026356      0.034994     -0.033908
      6.84180      7.18649     11.05122         0.011565     -0.011558      0.001403
     -1.70727      7.18649     11.05122         0.013678     -0.010884     -0.001802
 -----------------------------------------------------------------------------------
    total drift:                               -0.000706     -0.005833     -0.007241
```

## Frequencies at the wave vectors that the supercell holds, in THz

(0.500, 0.500, 0.500): 1.67 1.67 1.67 1.67 1.92 1.92 1.92 1.92 2.51 2.51 2.51 2.51 3.62 3.62 3.62 3.62 3.93 3.93 3.93 3.93 4.91 4.91 4.91 4.91 5.40 5.40 5.40 5.40 6.03 6.03 6.03 6.03 6.64 6.64 6.64 6.64 7.75 7.75 7.75 7.75 7.95 7.95 7.95 7.95 12.05 12.05 12.05 12.05 12.24 12.24 12.24 12.24 13.95 13.95 13.95 13.95 13.98 13.98 13.98 13.98 15.40 15.40 15.40 15.40 16.63 16.63 16.63 16.63 17.46 17.46 17.46 17.46 19.02 19.02 19.02 19.02 22.00 22.00 22.00 22.00 22.51 22.51 22.51 22.51

Further known sources of error: the phonons' missing dipole–dipole term.
